# A search for the first decomposition for S10: K4TaNbVSbO12

Its self-consistent runs, the preliminary ones and those for corrections included. Energies and band edges depend on the cutoff and k-points, and different programs and functionals share no zero
| Program | Functional | Cutoff (eV) | Cell | Å³/atom | k-points | Energy (eV) | Pressure (GPa) | Largest force (eV/Å) |
| --- | --- | --- | --- | --- | --- | --- | --- | --- |
| VASP | r2scan+rvv10 (spin) | 500 | K1Nb1O3 | 13.095 | 16 | −65.56003 |  | 0.2388 |
| VASP | r2scan+rvv10 | 600 | K1Nb1O3 | 12.877 | 12 | −65.57891 | 0.092 | 0.0191 |
| VASP | r2scan+rvv10 | 600 | K1Nb1O3 | 12.877 | 58 | −65.58123 | 0.086 | 0.0523 |
| VASP | r2scan+rvv10 (spin) | 500 | K12Sb12O36 | 14.912 | 4 | −719.39823 |  | 0.0498 |
| VASP | r2scan+rvv10 | 600 | K12Sb12O36 | 14.711 | 2 | −719.47363 | 0.028 | 0.0073 |
| VASP | r2scan+rvv10 | 600 | K12Sb12O36 | 14.711 | 6 | −719.48743 | −0.072 | 0.0044 |
| VASP | r2scan+rvv10 (spin) | 500 | K1Ta1O3 | 12.738 | 10 | −91.10489 |  | 0.0000 |
| VASP | r2scan+rvv10 | 600 | K1Ta1O3 | 12.627 | 8 | −91.10720 | 0.061 | 0.0000 |
| VASP | r2scan+rvv10 | 600 | K1Ta1O3 | 12.627 | 28 | −91.11709 | 0.030 | 0.0000 |
| VASP | r2scan+rvv10 (spin) | 500 | K4V4O12 | 15.663 | 8 | −216.45927 |  | 0.6091 |
| VASP | r2scan+rvv10 | 600 | K4V4O12 | 15.178 | 6 | −216.59901 | −0.028 | 0.0071 |
| VASP | r2scan+rvv10 | 600 | K4V4O12 | 15.178 | 22 | −216.59819 | −0.026 | 0.0101 |
| VASP | r2scan+rvv10 (spin) | 500 | K2Sb10O16 | 17.871 | 7 | −404.52740 |  | 0.1404 |
| VASP | r2scan+rvv10 | 600 | K2Sb10O16 | 17.265 | 6 | −404.63274 | −0.047 | 0.0174 |
| VASP | r2scan+rvv10 | 600 | K2Sb10O16 | 17.265 | 26 | −404.62652 | −0.086 | 0.0178 |
| VASP | r2scan+rvv10 (spin) | 500 | K20V12O40 | 17.578 | 3 | −765.07786 |  | 0.4956 |
| VASP | r2scan+rvv10 | 600 | K20V12O40 | 16.785 | 3 | −765.67787 | 0.011 | 0.0083 |
| VASP | r2scan+rvv10 | 600 | K20V12O40 | 16.785 | 6 | −765.68182 | 0.005 | 0.0074 |
| VASP | r2scan+rvv10 (spin) | 500 | K4V2O7 | 17.399 | 9 | −137.06813 |  | 0.3905 |
| VASP | r2scan+rvv10 | 600 | K4V2O7 | 16.901 | 8 | −137.15319 | 0.005 | 0.0254 |
| VASP | r2scan+rvv10 | 600 | K4V2O7 | 16.901 | 33 | −137.15319 | 0.015 | 0.0247 |
| VASP | r2scan+rvv10 (spin) | 500 | K4Sb12O20 | 19.321 | 5 | −508.10743 |  | 0.1156 |
| VASP | r2scan+rvv10 | 600 | K4Sb12O20 | 17.931 | 4 | −508.35656 | 0.018 | 0.0072 |
| VASP | r2scan+rvv10 | 600 | K4Sb12O20 | 17.931 | 17 | −508.35558 | −0.108 | 0.0151 |
| VASP | r2scan+rvv10 (spin) | 500 | K2Ta1Nb1O6 | 12.782 | 12 | −156.63288 |  | 0.0736 |
| VASP | r2scan+rvv10 | 600 | K2Ta1Nb1O6 | 12.655 | 9 | −156.63969 | 0.014 | 0.0073 |
| VASP | r2scan+rvv10 | 600 | K2Ta1Nb1O6 | 12.655 | 30 | −156.66327 | 0.000 | 0.0042 |
| VASP | r2scan+rvv10 (spin) | 500 | K4Ta3Nb1O12 | 12.767 | 5 | −338.87024 |  | 0.0249 |
| VASP | r2scan+rvv10 | 600 | K4Ta3Nb1O12 | 12.642 | 4 | −338.79997 | 0.046 | 0.0093 |
| VASP | r2scan+rvv10 | 600 | K4Ta3Nb1O12 | 12.642 | 16 | −338.89680 | 0.005 | 0.0047 |
